# The study of a defect for S1: Nb5Ag3Cl28

Its self-consistent runs, the preliminary ones and those for corrections included. Energies and band edges depend on the cutoff and k-points, and different programs and functionals share no zero. A gap that is reported also takes in k-points off these meshes
| Program | Functional | Cutoff (eV) | Cell | Å³/atom | k-points | Energy (eV) | Band edges on its mesh (eV) | Pressure (GPa) | Largest force (eV/Å) |
| --- | --- | --- | --- | --- | --- | --- | --- | --- | --- |
| Our DFT code | r2scan+rvv10 | 500 | Ag3Nb5Cl28 | 25.504 | 7 | −75986.77724 | 3.2308 4.8816 | −0.051 | 0.0404 |
| Our DFT code | r2scan+rvv10 | 500 | Ag3Nb5Cl28 | 25.455 | 7 | −75986.78264 | 3.2548 4.8846 | 0.000 | 0.0016 |
| Our DFT code | r2scan+rvv10 | 500 | Ag3Nb5Cl28 | 25.455 | 26 | −75986.78270 | 3.2458 4.8730 | 0.001 | 0.0017 |
| Our DFT code | r2scan (the frozen core as stored) | 500 | Ag3Nb5Cl28 | 25.455 | 7 | −76017.54216 | 3.2558 4.8876 | 0.786 | 0.0456 |
| Our DFT code | r2scan (the frozen core as stored) | 500 | Ag3Nb5Cl28 | 25.455 | 26 | −76017.54222 | 3.2469 4.8767 | 0.786 | 0.0456 |
| Our DFT code | r2scan (the frozen core as stored) | 500 | Ag3Nb5Cl28 | 25.455 | 26 | −76017.54222 | 3.2469 4.8767 |  |  |
| Our DFT code | hse06 (the frozen core as stored) | 500 | Ag3Nb5Cl28 | 25.455 | 4 | −75838.42036 | 2.6458 5.1730 |  |  |
| Our DFT code | r2scan (the frozen core as stored) | 500 | Ag3Nb5Cl28 | 25.455 | 14 | −76017.54222 | 3.2573 4.8767 | 0.786 | 0.0456 |
| VASP | r2scan | 330 | Ag3Nb5Cl28 | 25.455 | 14 | −404.07737 |  | 1.418 | 0.2122 |
| VASP | r2scan+rvv10 | 330 | Ag3Nb5Cl28 | 25.455 | 14 | −396.04170 |  | 0.657 | 0.2522 |
| Our DFT code | r2scan | 500 | Ag3Nb5Cl28 | 25.455 | 7 | −76017.55813 | 3.2620 4.8941 | 0.821 | 0.0365 |
| Our DFT code | r2scan | 500 | Ag3Nb5Cl28 | 25.455 | 26 | −76017.55818 | 3.2530 4.8831 | 0.821 | 0.0365 |
| Our DFT code | r2scan | 500 | Ag3Nb5Cl28 | 25.455 | 7 | −76017.55813 | 3.2620 4.8941 |  |  |
| Our DFT code | r2scan | 500 | Ag3Nb5Cl28 | 25.455 | 10 | −76017.55812 | 3.2620 4.8832 |  |  |
| VASP | r2scan+rvv10 | 330 | Ag1 | 17.278 | 104 | −21.04334 |  | −2.380 | 0.0000 |
| VASP | r2scan+rvv10 | 330 | Nb1 | 18.044 | 104 | −24.53691 |  | 1.638 | 0.0000 |
| Our DFT code | r2scan+rvv10 (spin) | 500 | Ag1Cl1 | 21.444 | 16 | −8686.32911 | 7.6884 9.1034 | −1.592 | 0.0000 |
| Our DFT code | r2scan+rvv10 | 500 | Ag1Cl1 | 20.750 | 10 | −8686.33446 | 8.1043 9.6747 | 0.123 | 0.0000 |
| Our DFT code | r2scan+rvv10 | 500 | Ag1Cl1 | 20.750 | 45 | −8686.33622 | 8.2573 9.6741 | 0.096 | 0.0000 |
| Our DFT code | r2scan+rvv10 (spin) | 500 | Nb6Cl30 | 30.411 | 5 | −59912.92967 | 0.4657 2.9924 | −0.778 | 0.1306 |
| Our DFT code | r2scan+rvv10 | 500 | Nb6Cl30 | 25.969 | 5 | −59913.58807 | 2.0011 4.4513 | −0.007 | 0.0087 |
| Our DFT code | r2scan+rvv10 | 500 | Nb6Cl30 | 25.969 | 5 | −59913.58807 | 2.0011 4.4514 | −0.007 | 0.0087 |
| Our DFT code | r2scan+rvv10 | 500 | Nb6Cl30 | 25.969 | 18 | −59913.58890 | 2.0010 4.4514 | −0.008 | 0.0086 |
| Our DFT code | r2scan+rvv10 (spin) | 500 | Ag5Cl6 | 22.174 | 15 | −44515.05994 |  | −1.406 | 0.0871 |
| Our DFT code | r2scan+rvv10 | 500 | Ag5Cl6 | 21.393 | 24 | −44515.06865 |  | 0.059 | 0.0316 |
| Our DFT code | r2scan+rvv10 (spin) | 420 | Ag5Cl6 | 21.393 | 30 | −44515.04355 |  | 0.056 | 0.0263 |
| Our DFT code | r2scan+rvv10 | 420 | Ag5Cl6 | 21.393 | 30 | −44515.04355 |  | 0.055 | 0.0260 |
| Our DFT code | r2scan+rvv10 | 500 | Ag5Cl6 | 21.393 | 129 | −44515.06819 |  | 0.062 | 0.0360 |
| Our DFT code | r2scan+rvv10 (spin) | 420 | Ag5Cl6 | 21.393 | 30 | −44515.01133 |  | 0.144 | 0.0248 |
| Our DFT code | r2scan+rvv10 (spin) | 500 | Ag7Cl8 | 21.965 | 4 | −61887.70099 |  | −1.790 | 0.0098 |
| Our DFT code | r2scan+rvv10 | 500 | Ag7Cl8 | 21.161 | 8 | −61887.73423 |  | −0.019 | 0.0003 |
| Our DFT code | r2scan+rvv10 (spin) | 420 | Ag7Cl8 | 21.161 | 8 | −61887.69752 |  | −0.024 | 0.0000 |
| Our DFT code | r2scan+rvv10 | 420 | Ag7Cl8 | 21.161 | 8 | −61887.69753 |  | −0.025 | 0.0012 |
| Our DFT code | r2scan+rvv10 (spin) | 420 | Ag7Cl8 | 21.161 | 8 | −61887.69752 |  | −0.023 | 0.0000 |
| Our DFT code | r2scan+rvv10 (spin) | 420 | Ag7Cl8 | 21.161 | 13 | −61887.69753 |  | −0.023 | 0.0009 |
| Our DFT code | r2scan+rvv10 (spin) | 420 | Ag7Cl8 | 21.161 | 13 | −61887.69753 |  | −0.022 | 0.0003 |
| Our DFT code | r2scan+rvv10 | 500 | Ag7Cl8 | 21.161 | 20 | −61887.70993 |  | 0.029 | 0.0069 |

Its other runs
| Program | Run | Functional | Cutoff or basis | Atoms | k-mesh | Charge | Energy (eV) | Levels round the gap (eV) |
| --- | --- | --- | --- | --- | --- | --- | --- | --- |
| VASP | supercell | pbesol | 300 eV | 72 | one point |  | −317.06890 | 0.902 0.927 2.223 2.227 |
| VASP | supercell | pbesol | 300 eV | 73 | one point | +1 | −322.19820 | 1.040 1.106 2.317 2.342 |
| VASP | supercell | pbesol | 300 eV | 73 | one point | +1 | −322.17367 | 1.042 1.067 2.300 2.313 |
| VASP | supercell | pbesol | 300 eV | 73 | one point | +3 | −324.33729 | 0.916 0.950 1.012 2.371 |
| VASP | supercell | pbesol | 300 eV | 73 | one point | +3 | −324.28191 | 0.909 0.951 1.024 2.354 |
| VASP | supercell | pbesol | 300 eV | 73 | one point | -1 | −317.37854 | 1.052 2.471 2.512 2.520 |
| VASP | supercell | pbesol | 300 eV | 73 | one point | -1 | −317.19580 | 1.188 2.470 2.507 2.516 |
| VASP | supercell | pbesol | 300 eV | 73 | one point | -1 | −317.44455 | 2.363 2.444 2.459 2.478; 0.993 1.031 2.555 2.594 |
| VASP | supercell | pbesol | 300 eV | 73 | one point |  | −319.82324 | 1.046 2.372 2.417 2.436; 1.012 1.047 2.484 2.496 |
| VASP | supercell | pbesol | 300 eV | 73 | one point |  | −319.85651 | 1.067 2.347 2.373 2.420; 1.026 1.068 2.458 2.479 |
| VASP | supercell | pbesol | 300 eV | 73 | one point | +2 | −323.29158 | 0.974 1.010 2.325 2.367; 0.993 1.041 1.125 2.326 |
| VASP | supercell | r2scan+rvv10 | 330 eV | 72 | one point |  | −792.11455 | 0.582 0.596 2.177 2.184 |
| VASP | supercell | r2scan+rvv10 | 330 eV | 73 | one point | +1 | −815.05953 | 0.741 0.759 2.252 2.283 |
| VASP | supercell | r2scan+rvv10 | 330 eV | 73 | one point | -1 | −810.59230 | 2.173 2.244 2.272 2.329; 0.662 0.691 2.472 2.518 |
| VASP | supercell | r2scan+rvv10 | 330 eV | 73 | one point |  | −812.83516 | 0.737 2.211 2.244 2.325; 0.707 0.738 2.384 2.444 |
| VASP | supercell distorted for a carrier | pbesol | 300 eV | 73 | one point | +1 | −322.01170 | 1.109 1.135 1.938 2.051 |
| VASP | supercell distorted for a carrier | pbesol | 300 eV | 73 | one point | +1 | −322.00700 | 1.113 1.140 1.932 2.031 |
| VASP | supercell distorted for a carrier | pbesol | 300 eV | 73 | one point | +1 | −322.01734 | 1.102 1.131 1.948 2.062 |
| VASP | supercell distorted for a carrier | pbesol | 300 eV | 73 | one point | +1 | −322.01828 | 1.103 1.132 1.948 2.059 |
| VASP | supercell distorted for a carrier | r2scan+rvv10 | 330 eV | 73 | one point | +1 | −814.84423 | 0.825 0.839 1.826 1.927 |
| VASP | supercell | pbesol | 300 eV | 73 | one point | +1 | −322.17350 | 1.051 1.078 2.275 2.300 |
